# A search for hops corrected by DFT for F1-1: K5Mn5Se3Br9

Its self-consistent runs
| Program | Functional | Cutoff (eV) | Cell | Å³/atom | k-points | Energy (eV) | Pressure (GPa) | Largest force (eV/Å) |
| --- | --- | --- | --- | --- | --- | --- | --- | --- |
| VASP | r2scan+rvv10 (spin, charge -1) | 600 | K15Mn15Se9Br28 | 29.196 | 1 | −949.01630 | 0.983 | 0.1014 |
| VASP | r2scan+rvv10 (spin, charge -1) | 600 | K15Mn15Se9Br28 | 29.196 | 1 | −948.53984 | 1.139 | 0.2747 |
| VASP | r2scan+rvv10 (spin, charge -1) | 600 | K15Mn15Se9Br28 | 29.196 | 1 | −948.62396 | 1.109 | 0.2910 |
| VASP | r2scan+rvv10 (spin, charge -1) | 600 | K15Mn15Se9Br28 | 29.196 | 1 | −948.69454 | 1.149 | 0.1306 |
| VASP | r2scan+rvv10 (spin, charge -1) | 600 | K15Mn15Se9Br28 | 29.196 | 1 | −948.71334 | 1.038 | 0.0233 |
| VASP | r2scan+rvv10 (spin, charge -1) | 600 | K15Mn15Se9Br28 | 29.196 | 1 | −948.53464 | 1.372 | 0.1035 |
| VASP | r2scan+rvv10 (spin, charge -1) | 600 | K15Mn15Se9Br28 | 29.196 | 1 | −948.55355 | 1.303 | 0.0161 |
| VASP | r2scan+rvv10 (spin, charge -1) | 600 | K15Mn15Se9Br28 | 29.196 | 1 | −948.41759 | 1.156 | 0.1028 |
| VASP | r2scan+rvv10 (spin, charge -1) | 600 | K15Mn15Se9Br28 | 29.196 | 1 | −948.41058 | 1.334 | 0.1232 |
| VASP | r2scan+rvv10 (spin, charge -1) | 600 | K15Mn15Se9Br28 | 29.196 | 1 | −948.43095 | 1.252 | 0.0187 |
| VASP | r2scan+rvv10 (spin, charge -1) | 600 | K15Mn15Se9Br28 | 29.196 | 1 | −948.30342 | 1.452 | 0.1032 |
| VASP | r2scan+rvv10 (spin, charge -1) | 600 | K15Mn15Se9Br28 | 29.196 | 1 | −948.32285 | 1.402 | 0.0121 |
| VASP | r2scan+rvv10 (spin, charge -1) | 600 | K15Mn15Se9Br28 | 29.196 | 1 | −947.83230 | 1.232 | 0.7334 |
| VASP | r2scan+rvv10 (spin, charge -1) | 600 | K15Mn15Se9Br28 | 29.196 | 1 | −948.08621 | 1.199 | 0.2419 |
| VASP | r2scan+rvv10 (spin, charge -1) | 600 | K15Mn15Se9Br28 | 29.196 | 1 | −948.13474 | 1.158 | 0.0676 |
